# The linear electro-optic effect: Cs2KZn6H12Au3N6O30, polymorph F1

The nominal charges in Cs2KZn6H12Au3N6O30 are Cs +1, K +1, Zn +2, H +1, Au +1, N +5 and O -2.

## Ordering F1-1 (P1)

It stands for 94% of the polymorph at 300 K. Its modes are its own, so what follows isn't averaged with other orderings.

The modes are from r²SCAN+rVV10, and the response to a field from r²SCAN, in our DFT code.

A field changes the inverse of ε∞ by r times the field, which is the linear electro-optic effect. In a field too fast for the crystal to change its shape, r has two parts. The electrons' is −4d/n⁴ along a principal axis, from the second-harmonic tensor d that was calculated with the piezoelectricity. In pm/V, with the light's pairs xx, yy, zz, yz, xz and xy as rows and the field along x, y and z as columns, it is:

```
-0.153   0.096  -0.132
-0.304  -0.185   0.076
 0.032   0.292  -0.113
-0.037   0.061   0.260
-0.149  -0.030   0.028
 0.089  -0.306  -0.023
```

The ions' part comes from modes that both carry a dipole p and have a Raman tensor R. A field E moves the mode by p·E/ω², which changes ε∞ by 4πR/V times that. The dipoles and tensors are those calculated for the infrared and Raman spectra. Each mode gives the following to r₃₁, the largest entry of the whole, and to its own largest entry, in pm/V:

| cm⁻¹ | Symmetry | Size of p (e/√amu) | Size of R (Å²/√amu) | To r₃₁ | Its largest |
| --- | --- | --- | --- | --- | --- |
| 30.6 | A | 0.0269 | 0.111 | 0.0706 | 0.1156 |
| 32.1 | A | 0.0316 | 0.228 | 0.0066 | 0.2887 |
| 39.5 | A | 0.0315 | 0.094 | 0.0125 | 0.0745 |
| 40.2 | A | 0.0628 | 0.094 | 0.0183 | 0.1058 |
| 42.9 | A | 0.0944 | 0.402 | 0.2398 | 0.6939 |
| 46.0 | A | 0.0792 | 0.253 | -0.0081 | 0.3602 |
| 47.8 | A | 0.0887 | 0.270 | 0.3505 | 0.3505 |
| 49.3 | A | 0.1282 | 0.213 | -0.0082 | 0.3760 |
| 52.4 | A | 0.0613 | 0.150 | -0.0506 | 0.1025 |
| 56.4 | A | 0.0612 | 0.169 | 0.0741 | 0.0980 |
| 56.9 | A | 0.0627 | 0.217 | 0.0516 | 0.1096 |
| 58.1 | A | 0.0575 | 0.329 | -0.0188 | 0.1115 |
| 59.5 | A | 0.1044 | 0.317 | -0.0171 | 0.2553 |
| 60.2 | A | 0.0750 | 0.236 | -0.2025 | 0.2025 |
| 62.7 | A | 0.0900 | 0.274 | -0.0234 | 0.2279 |
| 67.9 | A | 0.1397 | 0.234 | 0.1434 | 0.1639 |
| 69.1 | A | 0.1063 | 0.269 | 0.0486 | 0.2280 |
| 73.0 | A | 0.1363 | 0.362 | 0.4482 | 0.4482 |
| 75.5 | A | 0.0647 | 0.275 | -0.0470 | 0.1543 |
| 76.3 | A | 0.0957 | 0.081 | -0.0022 | 0.0419 |
| 78.9 | A | 0.0600 | 0.312 | 0.0602 | 0.0716 |
| 79.5 | A | 0.1207 | 0.375 | -0.0395 | 0.2018 |
| 83.3 | A | 0.1299 | 0.416 | 0.1070 | 0.2003 |
| 84.4 | A | 0.1364 | 0.294 | 0.0060 | 0.1924 |
| 87.5 | A | 0.0715 | 0.436 | -0.0229 | 0.1017 |
| 90.2 | A | 0.1910 | 0.315 | -0.0726 | 0.2678 |
| 91.8 | A | 0.0900 | 0.477 | 0.1829 | 0.1829 |
| 94.5 | A | 0.1215 | 0.397 | -0.0431 | 0.1694 |
| 96.2 | A | 0.0962 | 0.446 | -0.0148 | 0.1371 |
| 99.6 | A | 0.2325 | 0.411 | 0.3148 | 0.3148 |
| 101.6 | A | 0.1842 | 0.377 | 0.0014 | 0.2179 |
| 103.1 | A | 0.0837 | 0.392 | 0.0338 | 0.0879 |
| 104.7 | A | 0.0754 | 0.320 | 0.0334 | 0.0526 |
| 106.6 | A | 0.1335 | 0.435 | -0.0089 | 0.1355 |
| 110.4 | A | 0.1746 | 0.536 | -0.0164 | 0.2338 |
| 113.2 | A | 0.2230 | 0.386 | 0.0404 | 0.2030 |
| 113.8 | A | 0.1356 | 0.472 | -0.0621 | 0.2435 |
| 115.8 | A | 0.0868 | 0.267 | 0.0167 | 0.0524 |
| 116.9 | A | 0.1363 | 0.637 | -0.0261 | 0.1653 |
| 117.7 | A | 0.0650 | 0.547 | -0.0379 | 0.0864 |
| 120.4 | A | 0.0877 | 0.971 | -0.0003 | 0.1722 |
| 121.5 | A | 0.2109 | 0.559 | 0.1871 | 0.2295 |
| 123.6 | A | 0.1607 | 0.498 | 0.1327 | 0.1431 |
| 123.8 | A | 0.1013 | 0.471 | -0.0265 | 0.0840 |
| 128.7 | A | 0.1252 | 0.575 | -0.0148 | 0.1404 |
| 131.2 | A | 0.1527 | 0.494 | -0.0633 | 0.1547 |
| 133.7 | A | 0.0896 | 0.469 | -0.0458 | 0.0755 |
| 134.9 | A | 0.1121 | 0.443 | -0.0266 | 0.0758 |
| 136.5 | A | 0.1470 | 0.352 | -0.0903 | 0.0903 |
| 138.6 | A | 0.1226 | 0.484 | -0.1231 | 0.1231 |
| 139.9 | A | 0.0222 | 0.536 | -0.0201 | 0.0201 |
| 142.9 | A | 0.1405 | 0.522 | 0.0235 | 0.1277 |
| 146.5 | A | 0.2229 | 0.441 | 0.0109 | 0.1165 |
| 148.9 | A | 0.2101 | 0.531 | -0.0042 | 0.1715 |
| 150.6 | A | 0.1849 | 0.354 | 0.0202 | 0.0662 |
| 152.3 | A | 0.1753 | 0.505 | -0.0762 | 0.1428 |
| 155.1 | A | 0.1446 | 0.367 | -0.0153 | 0.0633 |
| 159.1 | A | 0.1321 | 0.601 | -0.0026 | 0.1626 |
| 159.5 | A | 0.2293 | 0.498 | -0.1650 | 0.1650 |
| 164.1 | A | 0.1794 | 0.804 | 0.0079 | 0.1296 |
| 173.9 | A | 0.1215 | 0.667 | 0.0114 | 0.0669 |
| 176.2 | A | 0.1823 | 0.549 | -0.0331 | 0.0856 |
| 180.4 | A | 0.0964 | 0.409 | -0.0444 | 0.0444 |
| 182.3 | A | 0.1409 | 0.543 | 0.0051 | 0.0823 |
| 189.5 | A | 0.1452 | 0.320 | 0.0034 | 0.0313 |
| 192.5 | A | 0.1321 | 0.552 | 0.0170 | 0.0606 |
| 199.7 | A | 0.1872 | 0.334 | 0.0324 | 0.0437 |
| 201.5 | A | 0.1014 | 0.907 | 0.0187 | 0.0540 |
| 209.6 | A | 0.1410 | 0.904 | -0.0231 | 0.0856 |
| 211.6 | A | 0.2642 | 0.383 | -0.0174 | 0.0568 |
| 220.4 | A | 0.1743 | 0.633 | 0.0746 | 0.0746 |
| 230.9 | A | 0.2238 | 0.554 | -0.0251 | 0.0881 |
| 247.5 | A | 0.2744 | 0.359 | -0.0310 | 0.0711 |
| 273.3 | A | 0.1643 | 0.966 | 0.0041 | 0.0848 |
| 277.7 | A | 0.2697 | 0.612 | 0.0473 | 0.0632 |
| 290.3 | A | 0.2054 | 0.546 | -0.0407 | 0.0407 |
| 297.6 | A | 0.3798 | 0.704 | -0.0074 | 0.0963 |
| 301.7 | A | 0.2960 | 0.380 | -0.0026 | 0.0314 |
| 311.4 | A | 0.4062 | 0.399 | -0.0269 | 0.0556 |
| 322.4 | A | 0.2307 | 0.773 | 0.0033 | 0.0878 |
| 335.0 | A | 0.4618 | 0.789 | 0.0888 | 0.1207 |
| 364.2 | A | 0.4182 | 0.579 | 0.0084 | 0.0754 |
| 374.1 | A | 0.2500 | 0.507 | 0.0061 | 0.0269 |
| 383.1 | A | 0.2896 | 1.156 | 0.0583 | 0.0589 |
| 397.7 | A | 0.0397 | 1.506 | -0.0001 | 0.0113 |
| 400.7 | A | 0.4533 | 0.365 | -0.0223 | 0.0246 |
| 406.8 | A | 0.4246 | 0.493 | -0.0203 | 0.0406 |
| 421.3 | A | 0.1686 | 0.604 | -0.0004 | 0.0283 |
| 424.4 | A | 0.1398 | 0.765 | -0.0112 | 0.0191 |
| 433.0 | A | 0.4809 | 0.718 | 0.0570 | 0.0570 |
| 437.9 | A | 0.3313 | 0.445 | -0.0033 | 0.0258 |
| 441.4 | A | 0.2997 | 0.510 | -0.0082 | 0.0175 |
| 458.1 | A | 0.1338 | 0.327 | -0.0039 | 0.0053 |
| 462.4 | A | 0.1745 | 0.923 | -0.0085 | 0.0214 |
| 475.6 | A | 0.0668 | 2.087 | 0.0040 | 0.0268 |
| 494.3 | A | 0.2118 | 0.356 | -0.0039 | 0.0121 |
| 508.6 | A | 0.4624 | 0.706 | -0.0373 | 0.0373 |
| 513.3 | A | 0.4496 | 0.654 | 0.0135 | 0.0238 |
| 521.4 | A | 0.1377 | 1.253 | -0.0102 | 0.0252 |
| 527.0 | A | 0.4252 | 0.360 | 0.0053 | 0.0160 |
| 535.3 | A | 0.5258 | 0.430 | 0.0181 | 0.0274 |
| 541.7 | A | 0.2048 | 1.155 | -0.0044 | 0.0260 |
| 558.5 | A | 0.5145 | 0.616 | -0.0046 | 0.0324 |
| 572.1 | A | 0.2409 | 0.432 | 0.0058 | 0.0138 |
| 590.8 | A | 0.3232 | 0.896 | 0.0013 | 0.0308 |
| 641.9 | A | 0.4779 | 0.688 | -0.0049 | 0.0255 |
| 644.4 | A | 0.4296 | 0.767 | 0.0058 | 0.0159 |
| 671.1 | A | 0.4057 | 0.510 | -0.0045 | 0.0109 |
| 706.1 | A | 0.1788 | 0.607 | -0.0015 | 0.0049 |
| 707.7 | A | 0.1512 | 0.466 | 0.0003 | 0.0035 |
| 712.2 | A | 0.0718 | 0.689 | -0.0008 | 0.0034 |
| 713.5 | A | 0.0772 | 0.689 | 0.0000 | 0.0025 |
| 714.5 | A | 0.2506 | 0.733 | 0.0019 | 0.0076 |
| 718.1 | A | 0.0263 | 0.519 | 0.0006 | 0.0006 |
| 722.0 | A | 0.0402 | 0.824 | 0.0014 | 0.0028 |
| 725.1 | A | 0.0432 | 0.743 | 0.0008 | 0.0013 |
| 734.5 | A | 0.0680 | 0.754 | 0.0009 | 0.0023 |
| 739.8 | A | 0.2185 | 0.742 | -0.0069 | 0.0102 |
| 746.9 | A | 0.3211 | 0.547 | 0.0130 | 0.0130 |
| 749.3 | A | 0.2386 | 0.817 | -0.0104 | 0.0125 |
| 753.8 | A | 0.3982 | 0.499 | 0.0005 | 0.0093 |
| 758.4 | A | 0.1947 | 0.805 | 0.0034 | 0.0081 |
| 765.8 | A | 0.0892 | 0.698 | -0.0011 | 0.0022 |
| 798.4 | A | 0.5022 | 1.301 | -0.0325 | 0.0389 |
| 798.7 | A | 0.2822 | 0.416 | 0.0032 | 0.0110 |
| 803.6 | A | 0.5453 | 1.002 | 0.0348 | 0.0348 |
| 807.9 | A | 0.1196 | 0.690 | 0.0025 | 0.0040 |
| 811.7 | A | 0.5872 | 0.934 | -0.0133 | 0.0251 |
| 814.5 | A | 0.1810 | 0.580 | 0.0049 | 0.0051 |
| 818.3 | A | 0.0869 | 0.391 | -0.0004 | 0.0019 |
| 822.6 | A | 0.1909 | 0.363 | 0.0021 | 0.0026 |
| 846.9 | A | 0.4606 | 0.579 | -0.0047 | 0.0172 |
| 859.6 | A | 0.3744 | 0.542 | 0.0013 | 0.0093 |
| 865.3 | A | 0.2310 | 0.522 | 0.0003 | 0.0051 |
| 899.3 | A | 0.2466 | 0.660 | 0.0007 | 0.0083 |
| 923.2 | A | 0.1765 | 0.545 | 0.0009 | 0.0055 |
| 939.3 | A | 0.4990 | 0.742 | 0.0024 | 0.0105 |
| 948.2 | A | 0.5485 | 0.757 | 0.0000 | 0.0160 |
| 966.6 | A | 0.5802 | 0.655 | 0.0093 | 0.0129 |
| 987.7 | A | 0.5053 | 0.670 | 0.0004 | 0.0137 |
| 1020.4 | A | 0.2755 | 0.597 | 0.0001 | 0.0048 |
| 1035.8 | A | 0.1542 | 0.687 | 0.0000 | 0.0038 |
| 1040.1 | A | 0.3168 | 0.509 | 0.0004 | 0.0033 |
| 1053.6 | A | 0.4095 | 2.487 | -0.0082 | 0.0493 |
| 1055.6 | A | 0.2676 | 3.493 | -0.0029 | 0.0422 |
| 1061.3 | A | 0.2402 | 2.847 | 0.0150 | 0.0224 |
| 1068.8 | A | 0.0396 | 1.099 | -0.0004 | 0.0010 |
| 1070.4 | A | 0.4661 | 1.860 | 0.0083 | 0.0180 |
| 1074.2 | A | 0.2521 | 3.526 | -0.0043 | 0.0327 |
| 1076.1 | A | 0.3268 | 0.805 | 0.0006 | 0.0094 |
| 1076.9 | A | 0.0748 | 3.649 | -0.0098 | 0.0098 |
| 1136.1 | A | 0.2295 | 1.022 | 0.0017 | 0.0049 |
| 1317.4 | A | 1.3192 | 0.927 | -0.0033 | 0.0154 |
| 1319.4 | A | 0.8631 | 1.396 | 0.0078 | 0.0217 |
| 1344.2 | A | 0.6861 | 1.481 | 0.0109 | 0.0266 |
| 1352.1 | A | 0.4878 | 0.799 | -0.0051 | 0.0051 |
| 1355.6 | A | 1.2583 | 0.584 | -0.0005 | 0.0087 |
| 1357.5 | A | 0.8941 | 1.112 | -0.0014 | 0.0193 |
| 1411.8 | A | 1.2021 | 1.199 | -0.0058 | 0.0286 |
| 1430.4 | A | 0.6849 | 1.205 | -0.0006 | 0.0091 |
| 1443.1 | A | 0.8836 | 1.139 | 0.0049 | 0.0125 |
| 1458.7 | A | 0.6350 | 1.081 | 0.0005 | 0.0073 |
| 1491.8 | A | 0.9121 | 1.395 | -0.0143 | 0.0166 |
| 1496.1 | A | 0.9870 | 1.587 | -0.0023 | 0.0167 |
| 1638.2 | A | 0.2075 | 0.372 | 0.0004 | 0.0008 |
| 3016.2 | A | 1.9326 | 5.627 | -0.0073 | 0.0242 |
| 3063.4 | A | 1.4836 | 5.818 | 0.0211 | 0.0367 |
| 3268.8 | A | 1.5404 | 10.208 | 0.0271 | 0.0513 |
| 3342.0 | A | 0.8741 | 6.669 | -0.0042 | 0.0256 |
| 3453.4 | A | 1.2051 | 9.850 | 0.0088 | 0.0500 |
| 3507.7 | A | 0.7593 | 5.117 | 0.0033 | 0.0080 |
| 3540.6 | A | 0.9508 | 7.097 | -0.0014 | 0.0333 |
| 3557.9 | A | 1.1065 | 8.023 | -0.0161 | 0.0225 |
| 3577.7 | A | 0.7911 | 6.445 | -0.0007 | 0.0147 |
| 3643.7 | A | 0.7374 | 9.005 | 0.0079 | 0.0128 |
| 3672.3 | A | 0.7625 | 7.866 | -0.0039 | 0.0163 |
| 3735.5 | A | 0.3707 | 5.860 | -0.0017 | 0.0038 |

Together with the electrons' part, the tensor at zero strain is:

```
-1.359  -0.617  -0.180
-1.133  -1.083  -0.486
 1.407   0.748   0.217
 0.041  -0.036  -0.307
-0.465  -0.163   0.746
-1.090  -0.877  -0.361
```

So r₃₁ is 0.032 from the electrons plus 1.375 from the ions, or 1.407 pm/V. The estimate for d gives an error of 0.002, an error of 0.051 Å² in each atom's Raman slopes 0.077, the tests of the frequencies 0.006 and the error of ε∞ 0.001, which is 0.077 in quadrature. A slow field also strains the crystal, which adds a part that isn't included. The light's frequency is taken as zero.

The error bars are numerical, and rounded up. They leave out the functional's own error, which is usually the larger, and all effects of temperature.
